# Adsorption by DFT for F1-1: CoRe6Au

Its self-consistent runs, the preliminary ones and those for corrections included. Energies and band edges depend on the cutoff and k-points, and different programs and functionals share no zero. A gap that is reported also takes in k-points off these meshes
| Program | Functional | Cutoff (eV) | Cell | Å³/atom | k-points | Energy (eV) | Band edges on its mesh (eV) | Pressure (GPa) | Largest force (eV/Å) |
| --- | --- | --- | --- | --- | --- | --- | --- | --- | --- |
| Our DFT code | r2scan+rvv10 | 500 | Re12Co2Au2 | 14.180 | 16 | −167117.49804 |  | −0.388 | 0.0600 |
| Our DFT code | r2scan+rvv10 | 500 | Re12Co2Au2 | 14.167 | 42 | −167117.54725 |  | 0.014 | 0.0066 |
| Our DFT code | r2scan+rvv10 | 500 | Re12Co2Au2 | 14.167 | 80 | −167117.54060 |  | 0.052 | 0.0415 |
| Our DFT code | r2scan+rvv10 | 500 | Re24Co4Au4 | 34.163 | 12 | −334214.53382 |  | −2.629 | 0.0089 |
| Our DFT code | r2scan+rvv10 | 500 | Re24Co4Au4H1 | 33.128 | 6 | −334231.53866 |  | −2.389 | 0.3719 |
| Our DFT code | r2scan+rvv10 | 500 | Re24Co4Au4H1 | 33.128 | 6 | −334231.45303 |  | −2.615 | 0.3860 |
| Our DFT code | r2scan+rvv10 | 500 | Re24Co4Au4H1 | 33.128 | 6 | −334231.32182 |  | −2.573 | 0.3786 |
| Our DFT code | r2scan+rvv10 | 500 | Re24Co4Au4H1 | 33.128 | 6 | −334231.52795 |  | −2.438 | 0.4078 |
| Our DFT code | r2scan+rvv10 | 500 | Re24Co4Au4H1 | 33.128 | 6 | −334231.31702 |  | −2.682 | 0.2945 |
| Our DFT code | r2scan+rvv10 | 500 | Re24Co4Au4H1 | 33.128 | 8 | −334231.45464 |  | −2.455 | 0.0653 |
| Our DFT code | r2scan+rvv10 | 500 | Re24Co4Au4H1 | 33.128 | 8 | −334231.48015 |  | −2.467 | 0.0896 |
| Our DFT code | r2scan+rvv10 | 500 | Re24Co4Au4H1 | 33.128 | 8 | −334231.38321 |  | −2.592 | 0.0895 |
| Our DFT code | r2scan+rvv10 | 500 | Re24Co4Au4H1 | 33.128 | 21 | −334231.51049 |  | −2.456 | 0.0766 |
| Our DFT code | r2scan+rvv10 | 500 | Re24Co4Au4H1 | 33.128 | 21 | −334231.46529 |  | −2.451 | 0.0565 |
| Our DFT code | r2scan+rvv10 | 500 | Re24Co4Au4 | 34.163 | 15 | −334214.56226 |  | −2.663 | 0.0310 |
| Our DFT code | r2scan+rvv10 | 500 | Re24Co4Au4C1O1 | 32.154 | 6 | −335034.62091 |  | −2.564 | 0.3966 |
| Our DFT code | r2scan+rvv10 | 500 | Re24Co4Au4C1O1 | 32.154 | 6 | −335034.37622 |  | −2.534 | 1.1835 |
| Our DFT code | r2scan+rvv10 | 500 | Re24Co4Au4C1O1 | 32.154 | 6 | −335033.95136 |  | −2.266 | 1.2714 |
| Our DFT code | r2scan+rvv10 | 500 | Re24Co4Au4C1O1 | 32.154 | 6 | −335034.38626 |  | −2.383 | 0.9415 |
| Our DFT code | r2scan+rvv10 | 500 | Re24Co4Au4C1O1 | 32.154 | 6 | −335034.19346 |  | −1.858 | 0.6778 |
| Our DFT code | r2scan+rvv10 | 500 | Re24Co4Au4C1O1 | 32.154 | 8 | −335034.60479 |  | −2.480 | 0.1234 |
| Our DFT code | r2scan+rvv10 | 500 | Re24Co4Au4C1O1 | 32.154 | 8 | −335034.42295 |  | −2.521 | 0.1811 |
| Our DFT code | r2scan+rvv10 | 500 | Re24Co4Au4C1O1 | 32.154 | 8 | −335034.38296 |  | −2.332 | 0.1083 |
| Our DFT code | r2scan+rvv10 | 500 | Re24Co4Au4C1O1 | 32.154 | 21 | −335034.61957 |  | −2.462 | 0.0940 |
| Our DFT code | r2scan+rvv10 | 500 | H2 | 975.000 | 1 | −31.80144 | −10.7585 0.1427 | 0.000 | 0.0074 |
| Our DFT code | r2scan+rvv10 | 500 | O1C1 | 975.000 | 1 | −817.71853 | −9.3263 −1.5214 | 0.000 | 0.0063 |
